# A search for the voltage window for F3-1: Ru5W3O20

Its self-consistent runs, the preliminary ones and those for corrections included. Energies and band edges depend on the cutoff and k-points, and different programs and functionals share no zero
| Program | Functional | Cutoff (eV) | Cell | Å³/atom | k-points | Energy (eV) | Pressure (GPa) | Largest force (eV/Å) |
| --- | --- | --- | --- | --- | --- | --- | --- | --- |
| VASP | r2scan+rvv10 (spin) | 500 | Ru4O10 | 10.544 | 13 | −171.80389 |  | 0.5710 |
| VASP | r2scan+rvv10 | 600 | Ru4O10 | 10.347 | 18 | −171.86504 | 0.039 | 0.0217 |
| VASP | r2scan+rvv10 (spin) | 500 | Ru4O10 | 10.347 | 31 | −171.81022 |  | 0.0680 |
| VASP | r2scan+rvv10 | 500 | Ru4O10 | 10.347 | 31 | −171.80957 |  | 0.0681 |
| VASP | r2scan+rvv10 (spin) | 500 | Ru4O10 | 10.347 | 31 | −172.20051 |  | 0.1795 |
| VASP | r2scan+rvv10 (spin) | 500 | Ru4O10 | 10.347 | 31 | −171.80950 |  | 0.0686 |
| VASP | r2scan+rvv10 (spin) | 500 | Ru4O10 | 10.347 | 31 | −171.90402 |  | 0.4392 |
| VASP | r2scan+rvv10 (spin) | 500 | Ru8O20 | 10.347 | 18 | −343.92293 |  | 0.3123 |
| VASP | r2scan+rvv10 (spin) | 600 | Ru4O10 | 10.450 | 18 | −172.28283 | 0.110 | 0.0060 |
| VASP | r2scan+rvv10 (spin) | 600 | Ru4O10 | 10.450 | 104 | −172.28425 | 0.040 | 0.0164 |
| VASP | r2scan+rvv10 (spin) | 500 | Ru2O4 | 10.396 | 15 | −80.16348 |  | 0.1386 |
| VASP | r2scan+rvv10 | 600 | Ru2O4 | 10.327 | 24 | −80.19025 | −0.016 | 0.0177 |
| VASP | r2scan+rvv10 (spin) | 500 | Ru2O4 | 10.327 | 33 | −80.16431 |  | 0.0301 |
| VASP | r2scan+rvv10 | 500 | Ru2O4 | 10.327 | 33 | −80.16432 |  | 0.0307 |
| VASP | r2scan+rvv10 (spin) | 500 | Ru2O4 | 10.327 | 33 | −80.23112 |  | 0.1119 |
| VASP | r2scan+rvv10 (spin) | 500 | Ru4O8 | 10.327 | 18 | −160.34612 |  | 0.3556 |
| VASP | r2scan+rvv10 (spin) | 500 | Ru4O8 | 10.327 | 32 | −160.32042 |  | 0.1980 |
| VASP | r2scan+rvv10 (spin) | 500 | Ru4O8 | 10.327 | 17 | −160.34830 |  | 0.3839 |
| VASP | r2scan+rvv10 (spin) | 600 | Ru4O8 | 10.333 | 13 | −160.41010 | 0.024 | 0.0029 |
| VASP | r2scan+rvv10 (spin) | 600 | Ru4O8 | 10.324 | 13 | −160.40806 | −0.024 | 0.0008 |
| VASP | r2scan+rvv10 (spin) | 600 | Ru2O4 | 10.422 | 24 | −80.24957 | 0.023 | 0.0257 |
| VASP | r2scan+rvv10 (spin) | 600 | Ru2O4 | 10.422 | 84 | −80.25477 | −0.007 | 0.0274 |
| VASP | r2scan+rvv10 (spin) | 500 | W8O24 | 13.453 | 10 | −637.95511 |  | 0.4422 |
| VASP | r2scan+rvv10 | 600 | W8O24 | 12.763 | 6 | −638.16627 | −0.045 | 0.0142 |
| VASP | r2scan+rvv10 | 600 | W8O24 | 12.763 | 26 | −638.22360 | −0.052 | 0.0675 |
| VASP | r2scan+rvv10 (spin) | 500 | Li4W4O14 | 12.769 | 13 | −361.86144 |  | 0.4334 |
| VASP | r2scan+rvv10 | 600 | Li4W4O14 | 12.139 | 7 | −362.43282 | −0.025 | 0.0228 |
| VASP | r2scan+rvv10 | 600 | Li4W4O14 | 12.139 | 50 | −362.43260 | −0.070 | 0.0228 |
| VASP | r2scan+rvv10 (spin) | 500 | Li4W2O8 | 10.293 | 12 | −202.87315 |  | 0.1326 |
| VASP | r2scan+rvv10 | 600 | Li4W2O8 | 10.132 | 9 | −202.91945 | −0.009 | 0.0080 |
| VASP | r2scan+rvv10 | 600 | Li4W2O8 | 10.132 | 40 | −202.91951 | −0.089 | 0.0079 |
| VASP | r2scan+rvv10 (spin) | 500 | Li2Ru6O16 | 10.403 | 10 | −279.42296 |  | 0.5435 |
| VASP | r2scan+rvv10 (spin) | 600 | Li2Ru6O16 | 10.435 | 14 | −279.74918 | 0.025 | 0.0247 |
| VASP | r2scan+rvv10 | 500 | Li2Ru6O16 | 10.435 | 22 | −278.86687 |  | 0.9386 |
| VASP | r2scan+rvv10 (spin) | 500 | Li2Ru6O16 | 10.435 | 22 | −279.65996 |  | 0.0671 |
| VASP | r2scan+rvv10 (spin) | 500 | Li2Ru6O16 | 10.435 | 22 | −279.66008 |  | 0.0730 |
| VASP | r2scan+rvv10 (spin) | 500 | Li2Ru6O16 | 10.435 | 22 | −279.66426 |  | 0.9052 |
| VASP | r2scan+rvv10 (spin) | 600 | Li2Ru6O16 | 10.388 | 14 | −279.93692 | −0.026 | 0.0188 |
| VASP | r2scan+rvv10 | 600 | Li2Ru6O16 | 10.352 | 14 | −279.25953 | −0.040 | 0.0123 |
| VASP | r2scan+rvv10 (spin) | 600 | Li2Ru6O16 | 10.388 | 56 | −279.93049 | −0.020 | 0.0238 |
| VASP | r2scan+rvv10 (spin) | 500 | Li4W4O14 | 12.339 | 13 | −362.35812 |  | 0.2590 |
| VASP | r2scan+rvv10 | 600 | Li4W4O14 | 12.155 | 7 | −362.43257 | −0.033 | 0.0167 |
| VASP | r2scan+rvv10 | 600 | Li4W4O14 | 12.155 | 50 | −362.43267 | −0.107 | 0.0161 |
